# A search for the full decomposition for F1-1: Ti2Si3Se9O

Its self-consistent runs, the preliminary ones and those for corrections included. Energies and band edges depend on the cutoff and k-points, and different programs and functionals share no zero
| Program | Functional | Cutoff (eV) | Cell | Å³/atom | k-points | Energy (eV) | Pressure (GPa) | Largest force (eV/Å) |
| --- | --- | --- | --- | --- | --- | --- | --- | --- |
| VASP | r2scan+rvv10 (spin) | 500 | Si3O6 | 12.652 | 13 | −88.07432 |  | 0.0494 |
| VASP | r2scan+rvv10 | 600 | Si3O6 | 12.206 | 7 | −88.09408 | −0.076 | 0.0245 |
| VASP | r2scan+rvv10 | 600 | Si3O6 | 12.206 | 27 | −88.09413 | −0.072 | 0.0242 |
| VASP | r2scan+rvv10 (spin) | 500 | Si4Se8 | 28.550 | 8 | −154.07810 |  | 0.0555 |
| VASP | r2scan+rvv10 | 600 | Si4Se8 | 26.766 | 6 | −154.13679 | 0.024 | 0.0062 |
| VASP | r2scan+rvv10 | 600 | Si4Se8 | 26.777 | 6 | −154.13683 | −0.001 | 0.0019 |
| VASP | r2scan+rvv10 | 600 | Si4Se8 | 26.777 | 24 | −154.15522 | 0.007 | 0.0140 |
| VASP | r2scan+rvv10 (spin) | 500 | Ti1Se2 | 23.178 | 12 | −47.06213 |  | 0.1038 |
| VASP | r2scan+rvv10 | 600 | Ti1Se2 | 22.081 | 24 | −47.12105 | −0.026 | 0.0028 |
| VASP | r2scan+rvv10 (spin) | 500 | Ti1Se2 | 22.081 | 50 | −47.12817 |  | 0.0395 |
| VASP | r2scan+rvv10 | 500 | Ti1Se2 | 22.081 | 50 | −47.12817 |  | 0.0394 |
| VASP | r2scan+rvv10 | 600 | Ti1Se2 | 22.081 | 202 | −47.13847 | 0.206 | 0.0522 |
| VASP | r2scan+rvv10 (spin) | 500 | Si2Se4 | 31.674 | 8 | −76.92326 |  | 0.0597 |
| VASP | r2scan+rvv10 | 600 | Si2Se4 | 28.003 | 8 | −76.99636 | 0.027 | 0.0018 |
| VASP | r2scan+rvv10 | 600 | Si2Se4 | 28.027 | 8 | −76.99661 | 0.007 | 0.0023 |
| VASP | r2scan+rvv10 | 600 | Si2Se4 | 28.027 | 27 | −76.99295 | 0.039 | 0.0080 |
| VASP | r2scan+rvv10 (spin) | 500 | Ti13Se24 | 22.140 | 6 | −582.37201 |  | 0.1181 |
| VASP | r2scan+rvv10 (spin) | 600 | Ti13Se24 | 21.534 | 7 | −582.72165 | −0.004 | 0.0065 |
| VASP | r2scan+rvv10 | 500 | Ti13Se24 | 21.534 | 19 | −582.56746 |  | 0.0288 |
| VASP | r2scan+rvv10 (spin) | 500 | Ti13Se24 | 21.534 | 19 | −582.56747 |  | 0.0273 |
| VASP | r2scan+rvv10 (spin) | 500 | Ti13Se24 | 21.534 | 19 | −582.56746 |  | 0.0301 |
| VASP | r2scan+rvv10 (spin) | 600 | Ti13Se24 | 21.534 | 42 | −582.73866 | 0.080 | 0.0315 |
| VASP | r2scan+rvv10 (spin) | 600 | Ti13Se24 | 21.534 | 42 | −582.73866 | 0.040 | 0.0303 |
